# Carrier masses: SrCoCu3O4, polymorph S134

The nominal charges in SrCoCu3O4 are Sr +2, Co +3, Cu +1 and O -2.

Band edges (VASP, r²SCAN+U without spin–orbit coupling; interpolated by BoltzTraP2)
| State | Share that it stands for at 300 K | k-points | Valence top (eV) | Conduction bottom (eV) | Gap (eV) | Fit's miss at held-out points (meV) |
| --- | --- | --- | --- | --- | --- | --- |
| S134 | 1.00 | 107 | 3.558 | 4.418 | 0.860 | 1.3 |

Spins
U − J is 4 eV on Co d, as fixed by matching half of HSE06's gap in this compound. The moments were started parallel, as in the lowest of the calculated orders, though those were compared in another arrangement of the atoms, and the cell ended with 16.0 μB. That state is kept at every temperature. That parts the two spins' edges by 65 meV for holes and 855 meV for electrons. Once heat disorders the moments both spins would count alike, which can double a band's effective density of states and add up to (k/e) ln 2 to the size of its Seebeck coefficient.

Effective masses at 300 K and a net doping of 10¹⁷ per cm³, in mₑ (BoltzTraP2; the conductivity mass is the harmonic mean of three perpendicular axes; k and [u v w], a lattice direction within 8°, refer to the cell that was run, which may be oblique and unlike the conventional one, and directions in round brackets are Cartesian in its frame; ± is the largest change with a tenth of the k-points left out)
| State | Carriers | Edge at k | Valleys there, with spin | Band's width (eV) | Conductivity mass | Lightest | Heaviest | Density-of-states mass |
| --- | --- | --- | --- | --- | --- | --- | --- | --- |
| S134 | holes | (0.125, 0.5, 0), in a valley that is flat to 7 meV as far as (0, 0.5, 0) | 1 | 0.28 | 3.96 ± 0.05 | 2.1 along [0 0 1] | 12 along [1 0 0] | 4.0 |
| S134 | electrons | (0.5, 0.5, 0) | 1 | 0.12 | 5.78 ± 0.04 | 4.1 along [0 0 1] | 13 along (−0.05, 0.99, −0.13) | 3.3 |

The undoped crystal, with the gap for atoms at rest as these bands have it
| State | T (K) | Gap (eV) | N_c (per cm³) | N_v (per cm³) | Carriers of each kind (per cm³) |
| --- | --- | --- | --- | --- | --- |
| S134 | 300 | 0.86 | 1.5×10²⁰ | 2.0×10²⁰ | 1.0×10¹³ |
| S134 | 600 | 0.86 | 6.3×10²⁰ | 7.2×10²⁰ | 1.7×10¹⁷ |
| S134 | 900 | 0.86 | 1.2×10²¹ | 1.5×10²¹ | 5.3×10¹⁸ |

No mobility from the Boltzmann equation
For holes and electrons: Moments that heat has disordered would scatter the carriers and change their bands, which this calculation leaves out.

The open shells' filling is the one in which this run settled, from one start. If another filling lies lower, the gap could differ, and the masses by far more than their error bars.

Wall time and hardware
VASP, r²SCAN+U, the density and the bands at 107 k-points, with their fit; 36 atoms; 11909 s on 16 CPUs (AMD EPYC)
BoltzTraP2, four fits of the bands with their transport sums; 36 atoms; 31 s on 4 CPUs (AMD EPYC)
BoltzTraP2, one fit with the sums for the Hall factor; 36 atoms; 34 s on 16 CPUs (AMD EPYC)
